# HSE06 under pressure for F1-1: LiInAgAuI6

Its self-consistent runs, the preliminary ones and those for corrections included. Energies and band edges depend on the cutoff and k-points, and different programs and functionals share no zero. A gap that is reported also takes in k-points off these meshes
| Program | Functional | Cutoff (eV) | Cell | Å³/atom | k-points | Energy (eV) | Band edges on its mesh (eV) | Pressure (GPa) | Largest force (eV/Å) |
| --- | --- | --- | --- | --- | --- | --- | --- | --- | --- |
| Our DFT code | r2scan+rvv10 | 500 | Li2Ag2Au2In2I12 | 37.026 | 31 | −143477.96640 | 4.8666 6.9635 | −0.096 | 0.0009 |
| Our DFT code | r2scan+rvv10 | 500 | Li2Ag2Au2In2I12 | 37.398 | 31 | −143477.95778 | 4.7491 6.8454 | −0.219 | 0.0011 |
| Our DFT code | r2scan+rvv10 | 500 | Li2Ag2Au2In2I12 | 37.398 | 31 | −143477.95827 | 4.7455 6.8439 | −0.203 | 0.0007 |
| Our DFT code | r2scan+rvv10 | 500 | Li2Ag2Au2In2I12 | 37.398 | 31 | −143477.95848 | 4.7431 6.8478 | −0.216 | 0.0019 |
| Our DFT code | r2scan+rvv10 | 500 | Li2Ag2Au2In2I12 | 37.026 | 31 | −143477.96346 | 4.8719 6.9654 | −0.101 | 0.0012 |
| Our DFT code | r2scan+rvv10 | 500 | Li2Ag2Au2In2I12 | 37.026 | 31 | −143477.96261 | 4.8654 6.9640 | −0.096 | 0.0017 |
| Our DFT code | r2scan+rvv10 | 500 | Li2Ag2Au2In2I12 | 37.026 | 31 | −143477.96224 | 4.8640 6.9656 | −0.094 | 0.0020 |
| Our DFT code | r2scan+rvv10 | 500 | Li2Ag2Au2In2I12 | 36.292 | 31 | −143477.96351 | 5.1139 7.2061 | 0.160 | 0.0021 |
| Our DFT code | r2scan+rvv10 | 500 | Li2Ag2Au2In2I12 | 37.774 | 31 | −143477.94722 | 4.6245 6.7289 | −0.314 | 0.0019 |
| Our DFT code | r2scan+rvv10 | 500 | Li2Ag2Au2In2I12 | 36.292 | 31 | −143477.96358 | 5.1136 7.2060 | 0.161 | 0.0020 |
| Our DFT code | r2scan+rvv10 | 500 | Li2Ag2Au2In2I12 | 37.774 | 31 | −143477.94716 | 4.6249 6.7290 | −0.314 | 0.0019 |
| Our DFT code | hse06 | 500 | Li2Ag2Au2In2I12 | 37.026 | 5 | −143327.78272 | 4.3730 7.1786 |  |  |
| Our DFT code | r2scan+rvv10 | 500 | Li2Ag2Au2In2I12 | 36.292 | 10 | −143477.96282 | 5.1172 7.2060 |  |  |
| Our DFT code | r2scan+rvv10 | 500 | Li2Ag2Au2In2I12 | 37.026 | 7 | −143477.96549 | 4.8695 6.9635 |  |  |
| Our DFT code | r2scan+rvv10 | 500 | Li2Ag2Au2In2I12 | 37.774 | 7 | −143477.94646 | 4.6272 6.7290 |  |  |
| Our DFT code | hse06 | 500 | Li2Ag2Au2In2I12 | 36.292 | 5 | −143327.68110 | 4.6186 7.4234 |  |  |
| Our DFT code | hse06 | 500 | Li2Ag2Au2In2I12 | 37.026 | 5 | −143327.78240 | 4.3741 7.1841 |  |  |
| Our DFT code | hse06 | 500 | Li2Ag2Au2In2I12 | 37.774 | 5 | −143327.86362 | 4.1348 6.9527 |  |  |
